# A search for the easiest sulfiding for F1-1: Sr2CdSi6Pb3O18

Its self-consistent runs, the preliminary ones and those for corrections included. Energies and band edges depend on the cutoff and k-points, and different programs and functionals share no zero
| Program | Functional | Cutoff (eV) | Cell | Å³/atom | k-points | Energy (eV) | Pressure (GPa) | Largest force (eV/Å) |
| --- | --- | --- | --- | --- | --- | --- | --- | --- |
| VASP | r2scan+rvv10 (spin) | 500 | Cd12Si12O36 | 12.807 | 5 | −692.58253 |  | 0.1661 |
| VASP | r2scan+rvv10 | 600 | Cd12Si12O36 | 12.590 | 4 | −692.69204 | 0.009 | 0.0105 |
| VASP | r2scan+rvv10 | 600 | Cd12Si12O36 | 12.590 | 13 | −692.69547 | 0.006 | 0.0107 |
| VASP | r2scan+rvv10 (spin) | 500 | Si12Pb12O36 | 15.133 | 4 | −1122.52062 |  | 0.1347 |
| VASP | r2scan+rvv10 | 600 | Si12Pb12O36 | 14.601 | 4 | −1122.73756 | 0.036 | 0.0083 |
| VASP | r2scan+rvv10 | 600 | Si12Pb12O36 | 14.601 | 13 | −1122.73753 | 0.019 | 0.0084 |
| VASP | r2scan+rvv10 (spin) | 500 | Sr4Si6Pb2O18 | 14.524 | 10 | −435.36730 |  | 0.1263 |
| VASP | r2scan+rvv10 | 600 | Sr4Si6Pb2O18 | 14.232 | 7 | −435.44160 | −0.001 | 0.0368 |
| VASP | r2scan+rvv10 | 600 | Sr4Si6Pb2O18 | 14.232 | 31 | −435.44196 | −0.001 | 0.0361 |
| VASP | r2scan+rvv10 (spin) | 500 | Si3O6 | 12.652 | 13 | −88.07432 |  | 0.0494 |
| VASP | r2scan+rvv10 | 600 | Si3O6 | 12.206 | 7 | −88.09408 | −0.076 | 0.0245 |
| VASP | r2scan+rvv10 | 600 | Si3O6 | 12.206 | 27 | −88.09413 | −0.072 | 0.0242 |
| VASP | r2scan+rvv10 (spin) | 500 | Cd4Si2O8 | 12.516 | 12 | −172.08434 |  | 0.0342 |
| VASP | r2scan+rvv10 | 600 | Cd4Si2O8 | 12.367 | 7 | −172.08360 | −0.014 | 0.0039 |
| VASP | r2scan+rvv10 | 600 | Cd4Si2O8 | 12.367 | 28 | −172.09028 | −0.012 | 0.0046 |
| VASP | r2scan+rvv10 (spin) | 500 | Sr6Si6O18 | 14.964 | 6 | −372.47990 |  | 0.1461 |
| VASP | r2scan+rvv10 | 600 | Sr6Si6O18 | 14.727 | 6 | −372.52200 | −0.017 | 0.0050 |
| VASP | r2scan+rvv10 | 600 | Sr6Si6O18 | 14.727 | 20 | −372.52221 | −0.023 | 0.0053 |
| VASP | r2scan+rvv10 (spin) | 500 | Cd2Si12Pb16O42 | 15.935 | 4 | −1435.55607 |  | 0.1085 |
| VASP | r2scan+rvv10 | 600 | Cd2Si12Pb16O42 | 14.892 | 2 | −1436.61924 | −0.055 | 0.0249 |
| VASP | r2scan+rvv10 | 600 | Cd2Si12Pb16O42 | 14.892 | 5 | −1436.62429 | −0.106 | 0.0243 |
| VASP | r2scan+rvv10 | 600 | S1H2 | 650.000 | 1 | −14.82476 | −0.001 | 0.0001 |
| VASP | r2scan+rvv10 | 600 | S1H2 | 650.000 | 1 | −14.82476 | −0.001 | 0.0002 |
| VASP | r2scan+rvv10 | 600 | O1H2 | 650.000 | 1 | −15.06425 | −0.002 | 0.0013 |
| VASP | r2scan+rvv10 | 600 | O1H2 | 650.000 | 1 | −15.06427 | −0.002 | 0.0012 |
| VASP | r2scan+rvv10 (spin) | 500 | Cd2S2 | 25.316 | 10 | −58.29413 |  | 0.0386 |
| VASP | r2scan+rvv10 | 600 | Cd2S2 | 25.047 | 8 | −58.27646 | −0.005 | 0.0022 |
| VASP | r2scan+rvv10 | 600 | Cd2S2 | 25.047 | 24 | −58.30594 | −0.045 | 0.0130 |
| VASP | r2scan+rvv10 (spin) | 500 | Pb4S4 | 26.762 | 12 | −259.18728 |  | 0.0161 |
| VASP | r2scan+rvv10 | 600 | Pb4S4 | 26.123 | 8 | −259.20565 | −0.004 | 0.0071 |
| VASP | r2scan+rvv10 | 600 | Pb4S4 | 26.123 | 27 | −258.96889 | 0.428 | 0.0062 |
| VASP | r2scan+rvv10 | 600 | Pb4S4 | 26.255 | 27 | −258.98092 | 0.034 | 0.0012 |
